# The study of a defect for S1: Al5N3P2O12

Its self-consistent runs, the preliminary ones and those for corrections included. Energies and band edges depend on the cutoff and k-points, and different programs and functionals share no zero. A gap that is reported also takes in k-points off these meshes
| Program | Functional | Cutoff (eV) | Cell | Å³/atom | k-points | Energy (eV) | Band edges on its mesh (eV) | Pressure (GPa) | Largest force (eV/Å) |
| --- | --- | --- | --- | --- | --- | --- | --- | --- | --- |
| Our DFT code | r2scan+rvv10 | 500 | Al10P4O24N6 | 12.534 | 14 | −24427.75083 | 3.5021 7.0360 | 0.056 | 0.5724 |
| Our DFT code | r2scan+rvv10 | 500 | Al10P4O24N6 | 12.541 | 14 | −24427.75562 | 3.4928 7.0564 | 0.000 | 0.0031 |
| Our DFT code | r2scan+rvv10 | 500 | Al10P4O24N6 | 12.541 | 42 | −24427.75565 | 3.5000 7.0554 | 0.000 | 0.0031 |
| Our DFT code | r2scan (the frozen core as stored) | 500 | Al10P4O24N6 | 12.541 | 14 | −24442.64593 | 3.5019 7.0656 | 0.417 | 0.1509 |
| Our DFT code | r2scan (the frozen core as stored) | 500 | Al10P4O24N6 | 12.541 | 42 | −24442.64596 | 3.5091 7.0646 | 0.417 | 0.1510 |
| Our DFT code | r2scan (the frozen core as stored) | 500 | Al10P4O24N6 | 12.541 | 42 | −24442.64596 | 3.5091 7.0646 |  |  |
| Our DFT code | hse06 (the frozen core as stored) | 500 | Al10P4O24N6 | 12.541 | 7 | −24363.37108 | 2.8856 7.7575 |  |  |
| Our DFT code | r2scan (the frozen core as stored) | 500 | Al10P4O24N6 | 12.541 | 19 | −24442.64589 | 3.5126 7.0656 | 0.417 | 0.1509 |
| VASP | r2scan | 420 | Al10P4O24N6 | 12.541 | 19 | −412.21673 |  | −1.848 | 2.9051 |
| VASP | r2scan+rvv10 | 420 | Al10P4O24N6 | 12.541 | 19 | −405.22405 |  | −2.538 | 2.9996 |
| Our DFT code | r2scan | 500 | Al10P4O24N6 | 12.541 | 14 | −24442.63464 | 3.5117 7.0721 | 0.705 | 0.1147 |
| Our DFT code | r2scan | 500 | Al10P4O24N6 | 12.541 | 42 | −24442.63467 | 3.5188 7.0711 | 0.705 | 0.1148 |
| Our DFT code | r2scan | 500 | Al10P4O24N6 | 12.541 | 14 | −24442.63464 | 3.5117 7.0721 |  |  |
| VASP | r2scan+rvv10 | 420 | Al1 | 15.904 | 120 | −6.67245 |  | −0.493 | 0.0000 |
| VASP | r2scan+rvv10 | 420 | N2 | 764.940 | 1 | −17.72354 |  | 0.018 | 2.9433 |
| VASP | r2scan+rvv10 | 420 | P4 | 20.719 | 50 | −35.57264 |  | −1.224 | 0.0404 |
| Our DFT code | r2scan+rvv10 (spin) | 500 | Al4O6 | 8.514 | 17 | −5587.45720 | 7.3149 14.3752 | −1.655 | 0.0150 |
| Our DFT code | r2scan+rvv10 | 500 | Al4O6 | 8.462 | 13 | −5587.45990 | 7.3978 14.5325 | −0.080 | 0.0134 |
| Our DFT code | r2scan+rvv10 | 500 | Al4O6 | 8.462 | 55 | −5587.46000 | 7.3978 14.5325 | −0.079 | 0.0134 |
| Our DFT code | r2scan+rvv10 (spin) | 500 | P6N10 | 12.344 | 18 | −8404.50613 | 5.5263 9.8004 | −0.698 | 0.0885 |
| Our DFT code | r2scan+rvv10 | 500 | P6N10 | 12.250 | 15 | −8404.51499 | 5.6234 9.8482 | 0.020 | 0.0254 |
| Our DFT code | r2scan+rvv10 | 500 | P6N10 | 12.250 | 57 | −8404.51509 | 5.6234 9.7949 | 0.019 | 0.0254 |
| Our DFT code | r2scan+rvv10 (spin) | 500 | Al3P3O12 | 12.997 | 12 | −10735.55045 | 1.7135 8.1255 | −1.117 | 0.0332 |
| Our DFT code | r2scan+rvv10 | 500 | Al3P3O12 | 12.568 | 7 | −10735.58310 | 2.0262 8.5499 | 0.059 | 0.0256 |
| Our DFT code | r2scan+rvv10 | 500 | Al3P3O12 | 12.568 | 31 | −10735.58315 | 2.0262 8.5499 | 0.059 | 0.0253 |

Its other runs
| Program | Run | Functional | Cutoff or basis | Atoms | k-mesh | Charge | Energy (eV) | Levels round the gap (eV) |
| --- | --- | --- | --- | --- | --- | --- | --- | --- |
| VASP | supercell | pbesol | 420 eV | 88 | one point |  | −685.22286 | 2.263 2.269 5.329 5.337 |
| VASP | supercell | pbesol | 420 eV | 87 | one point |  | −674.18132 | 2.243 2.625 5.182 5.363 |
| VASP | supercell | pbesol | 420 eV | 87 | one point |  | −675.26265 | 2.209 3.591 5.174 5.256 |
| VASP | supercell | pbesol | 420 eV | 87 | one point |  | −673.53401 | 2.410 3.301 5.254 5.368 |
| VASP | supercell | pbesol | 420 eV | 87 | one point |  | −675.26471 | 2.237 3.595 5.174 5.267 |
| VASP | supercell | pbesol | 420 eV | 87 | one point |  | −675.26021 | 2.236 3.594 5.171 5.259 |
| VASP | supercell | pbesol | 420 eV | 87 | one point | +2 | −681.99981 | 1.470 2.563 3.913 5.271 |
| VASP | supercell | pbesol | 420 eV | 87 | one point | +2 | −682.00507 | 1.470 2.533 3.943 5.269 |
| VASP | supercell | pbesol | 420 eV | 87 | one point | +2 | −682.01285 | 1.464 2.542 3.919 5.271 |
| VASP | supercell | pbesol | 420 eV | 87 | one point | -2 | −664.76405 | 3.583 4.933 4.942 5.322 |
| VASP | supercell | pbesol | 420 eV | 87 | one point | -2 | −664.76052 | 3.560 4.995 5.007 5.369 |
| VASP | supercell | pbesol | 420 eV | 87 | one point | -2 | −664.77477 | 3.578 4.969 4.981 5.330 |
| VASP | supercell | pbesol | 420 eV | 87 | one point | -1 | −670.26676 | 3.556 4.550 5.016 5.323; 2.330 3.573 5.016 5.323 |
| VASP | supercell | pbesol | 420 eV | 87 | one point | -1 | −670.26183 | 3.552 4.535 5.021 5.348; 2.362 3.569 5.021 5.348 |
| VASP | supercell | pbesol | 420 eV | 87 | one point | -1 | −670.04476 | 3.596 5.188 5.198 5.638; 2.234 3.607 5.657 5.755 |
| VASP | supercell | pbesol | 420 eV | 87 | one point | +1 | −678.80990 | 2.366 2.562 5.164 5.291; 1.372 2.369 3.588 5.186 |
| VASP | supercell | pbesol | 420 eV | 87 | one point | +1 | −678.79016 | 2.403 2.614 5.143 5.268; 1.382 2.406 3.634 5.152 |
| VASP | supercell | pbesol | 420 eV | 87 | one point | +1 | −678.80804 | 2.347 2.584 5.154 5.285; 1.384 2.349 3.607 5.175 |
| VASP | supercell | r2scan+rvv10 | 420 eV | 88 | one point |  | −810.69620 | 2.082 2.086 5.505 5.512 |
| VASP | supercell | r2scan+rvv10 | 420 eV | 87 | one point |  | −799.79207 | 2.074 3.470 5.349 5.455 |
| VASP | supercell | r2scan+rvv10 | 420 eV | 87 | one point | +2 | −806.41364 | 1.179 2.470 3.795 5.487 |
| VASP | supercell | r2scan+rvv10 | 420 eV | 87 | one point | -1 | −794.89565 | 3.436 4.221 5.194 5.527; 2.127 3.455 5.194 5.528 |
| VASP | supercell | r2scan+rvv10 | 420 eV | 87 | one point | +1 | −803.39248 | 2.155 2.202 5.348 5.476; 1.058 2.175 3.933 5.375 |
